# Searches of neighbouring compositions: Ba5Mg4Br18

DFT here is VASP in r²SCAN+rVV10. “The potential” is a learned interatomic potential.

Ba5Mg3Br16, as DFT relaxed it:
P-1; a 8.095, b 13.395, c 14.526, α 93.9, β 90.1, γ 99.5
Ba 2i 0.841 0.313 0.757
Ba 2i 0.128 0.684 0.742
Ba 2i 0.335 0.305 0.958
Ba 2i 0.640 0.694 0.507
Ba 2i 0.612 0.945 0.770
Mg 2i 0.884 0.123 0.991
Mg 2i 0.101 0.885 0.509
Mg 2i 0.494 0.505 0.756
Br 2i 0.031 0.684 0.961
Br 2i 0.044 0.148 0.832
Br 2i 0.443 0.307 0.713
Br 2i 0.895 0.837 0.659
Br 2i 0.184 0.469 0.832
Br 2i 0.691 0.107 0.627
Br 2i 0.782 0.534 0.665
Br 2i 0.242 0.909 0.848
Br 2i 0.659 0.468 0.906
Br 2i 0.815 0.918 0.950
Br 2i 0.976 0.314 0.541
Br 2i 0.522 0.698 0.821
Br 2i 0.340 0.539 0.601
Br 2i 0.171 0.076 0.573
Br 2i 0.608 0.153 0.904
Br 2i 0.370 0.831 0.606
Ba has 7 to 9 Br at 3.10–3.67 Å; Mg has 6 Br at 2.58–2.81 Å.

The relaxation of Ba5Mg3Br16 on the coarser k-mesh, printed by the script:
step   energy/eV  volume/Å³  force/(eV/Å)  pressure/GPa  cycles
   1  -821.94254   1530.967         0.103         0.518       9
   2  -821.95296   1561.782         0.099         0.056      10
   3  -821.98343   1549.657        0.0112         0.021      11

VASP's OSZICAR for Ba5Mg3Br16, on the final 3×2×2 k-mesh:
       N       E                     dE             d eps       ncg     rms          rms(c)
DAV:   1    -0.822055393453E+03   -0.82206E+03   -0.10342E+01  4112   0.865E+00    0.213E+00
DAV:   2    -0.822064219559E+03   -0.88261E-02   -0.76762E-01  5712   0.333E+00    0.153E+00
DAV:   3    -0.822010820486E+03    0.53399E-01   -0.37751E-01  4688   0.112E+00    0.430E-01
DAV:   4    -0.822010096487E+03    0.72400E-03   -0.64759E-02  4736   0.564E-01    0.270E-01
DAV:   5    -0.822009967737E+03    0.12875E-03   -0.38834E-03  5528   0.176E-01    0.151E-01
DAV:   6    -0.822009772817E+03    0.19492E-03   -0.78117E-04  4536   0.590E-02    0.635E-02
DAV:   7    -0.822009700066E+03    0.72752E-04   -0.88047E-04  5336   0.543E-02    0.215E-02
DAV:   8    -0.822009701716E+03   -0.16504E-05   -0.11082E-04  4360   0.244E-02
   1 F= -.82200970E+03 E0= -.82200970E+03  d E =-.491823E-16

BaMg2Br6, as DFT relaxed it:
P-1; a 6.575, b 7.500, c 12.031, α 90.2, β 101.6, γ 112.4
Ba 2i 0.291 0.178 0.886
Mg 2i 0.798 0.561 0.577
Mg 2i 0.419 0.699 0.734
Br 2i 0.266 0.984 0.136
Br 2i 0.541 0.759 0.532
Br 2i 0.152 0.882 0.667
Br 2i 0.933 0.633 0.377
Br 2i 0.740 0.406 0.082
Br 2i 0.329 0.502 0.228
Ba has 8 Br at 3.19–3.74 Å; Mg has 6 Br at 2.62–2.76 Å.

The relaxation of BaMg2Br6 on the coarser k-mesh, printed by the script:
step   energy/eV  volume/Å³  force/(eV/Å)  pressure/GPa  cycles
   1   -262.9076     530.24        0.0887         0.497       9
   2   -262.9072    540.903        0.0821         0.095       9
   3  -262.92054    534.948        0.0078         0.027       9

VASP's OSZICAR for BaMg2Br6, on the final 4×4×2 k-mesh:
       N       E                     dE             d eps       ncg     rms          rms(c)
DAV:   1    -0.262944529812E+03   -0.26294E+03   -0.31623E+00  3616   0.818E+00    0.107E+00
DAV:   2    -0.262938325468E+03    0.62043E-02   -0.23530E-01  5144   0.248E+00    0.809E-01
DAV:   3    -0.262925419193E+03    0.12906E-01   -0.14750E-01  4192   0.113E+00    0.364E-01
DAV:   4    -0.262921254534E+03    0.41647E-02   -0.29163E-02  4496   0.700E-01    0.156E-01
DAV:   5    -0.262921505447E+03   -0.25091E-03   -0.12068E-03  4344   0.161E-01    0.993E-02
DAV:   6    -0.262921179632E+03    0.32581E-03   -0.98633E-04  4128   0.949E-02    0.213E-02
DAV:   7    -0.262921195776E+03   -0.16144E-04   -0.24339E-04  4568   0.557E-02    0.158E-02
DAV:   8    -0.262921195747E+03    0.29501E-07   -0.25052E-05  4096   0.209E-02
   1 F= -.26292120E+03 E0= -.26292120E+03  d E =-.119595E-16

Ba4Mg3Br14, as DFT relaxed it:
P321; a 9.104, b 9.104, c 9.032, α 90.0, β 90.0, γ 120.0
Ba 2c 0.000 0.000 0.237
Ba 2d 0.667 0.333 0.977
Mg 3f 0.522 0.000 0.500
Br 6g 0.620 0.022 0.230
Br 3e 0.268 0.000 0.000
Br 3f 0.241 0.000 0.500
Br 2d 0.667 0.333 0.536
Ba has 9 or 10 Br at 3.23–3.98 Å; Mg has 5 Br at 2.56–2.66 Å.

The relaxation of Ba4Mg3Br14 on the coarser k-mesh, printed by the script:
step   energy/eV  volume/Å³  force/(eV/Å)  pressure/GPa  cycles
   1  -349.77877    638.469        0.0405         0.544       8
   2  -349.79145    651.324        0.0438        -0.065      11
   3  -349.79519    648.261        0.0055         0.021      11

VASP's OSZICAR for Ba4Mg3Br14, on the final 3×3×3 k-mesh:
       N       E                     dE             d eps       ncg     rms          rms(c)
DAV:   1    -0.349818992031E+03   -0.34982E+03   -0.42517E+00  1624   0.839E+00    0.137E+00
DAV:   2    -0.349822605924E+03   -0.36139E-02   -0.31687E-01  2296   0.266E+00    0.974E-01
DAV:   3    -0.349801372807E+03    0.21233E-01   -0.15799E-01  1992   0.110E+00    0.322E-01
DAV:   4    -0.349799567499E+03    0.18053E-02   -0.25792E-02  1944   0.525E-01    0.178E-01
DAV:   5    -0.349799587745E+03   -0.20245E-04   -0.14909E-03  2152   0.154E-01    0.951E-02
DAV:   6    -0.349799449935E+03    0.13781E-03   -0.78909E-04  1920   0.752E-02    0.174E-02
DAV:   7    -0.349799464866E+03   -0.14931E-04   -0.10830E-04  2000   0.382E-02    0.116E-02
DAV:   8    -0.349799466086E+03   -0.12195E-05   -0.13904E-05  1368   0.141E-02
   1 F= -.34979947E+03 E0= -.34979947E+03  d E =-.226099E-12

Ba3Mg2Br10, as DFT relaxed it:
P-1; a 9.502, b 9.554, c 11.506, α 71.3, β 73.2, γ 83.3
Ba 2i 0.002 0.497 0.320
Ba 2i 0.819 0.130 0.138
Ba 2i 0.604 0.702 0.061
Mg 2i 0.272 0.964 0.309
Mg 2i 0.519 0.776 0.557
Br 2i 0.464 0.184 0.223
Br 2i 0.686 0.061 0.923
Br 2i 0.088 0.194 0.232
Br 2i 0.280 0.425 0.443
Br 2i 0.095 0.210 0.881
Br 2i 0.296 0.992 0.544
Br 2i 0.716 0.434 0.935
Br 2i 0.699 0.405 0.282
Br 2i 0.934 0.219 0.587
Br 2i 0.497 0.780 0.334
Ba has 8 or 9 Br at 3.25–3.71 Å; Mg has 6 Br at 2.54–2.88 Å.

The relaxation of Ba3Mg2Br10 on the coarser k-mesh, printed by the script:
step   energy/eV  volume/Å³  force/(eV/Å)  pressure/GPa  cycles
   1  -506.95906    933.094         0.062         0.557       9
   2  -506.97717    951.878        0.0561         -0.06       9
   3  -506.98647    947.105        0.0048         0.016      10

VASP's OSZICAR for Ba3Mg2Br10, on the final 3×3×2 k-mesh:
       N       E                     dE             d eps       ncg     rms          rms(c)
DAV:   1    -0.507016045134E+03   -0.50702E+03   -0.64471E+00  3216   0.855E+00    0.165E+00
DAV:   2    -0.507023873794E+03   -0.78287E-02   -0.49080E-01  4536   0.321E+00    0.120E+00
DAV:   3    -0.506988822683E+03    0.35051E-01   -0.21848E-01  3808   0.109E+00    0.333E-01
DAV:   4    -0.506988906218E+03   -0.83535E-04   -0.38106E-02  3728   0.557E-01    0.209E-01
DAV:   5    -0.506988971630E+03   -0.65412E-04   -0.21603E-03  4384   0.168E-01    0.116E-01
DAV:   6    -0.506988791874E+03    0.17976E-03   -0.71623E-04  3720   0.661E-02    0.357E-02
DAV:   7    -0.506988793893E+03   -0.20190E-05   -0.30051E-04  4440   0.436E-02    0.163E-02
DAV:   8    -0.506988790995E+03    0.28983E-05   -0.30672E-05  3112   0.167E-02
   1 F= -.50698879E+03 E0= -.50698879E+03  d E =-.796544E-24

Ba2MgBr6, as DFT relaxed it:
P21/c; a 6.949, b 8.225, c 12.098, α 90.0, β 123.5, γ 90.0
Ba 4e 0.785 0.104 0.243
Mg 2d 0.500 0.000 0.500
Br 4e 0.339 0.519 0.747
Br 4e 0.711 0.794 0.048
Br 4e 0.133 0.833 0.454
Ba has 8 Br at 3.24–3.42 Å; Mg has 6 Br at 2.62–2.72 Å.

The relaxation of Ba2MgBr6 on the coarser k-mesh, printed by the script:
step   energy/eV  volume/Å³  force/(eV/Å)  pressure/GPa  cycles
   1  -315.07578    594.546        0.0285        -0.609      10
   2  -315.11076    582.728        0.0285        -0.195       9
   3  -315.11913    575.693        0.0053         0.031      10
   4  -315.11945    576.547        0.0012          0.01      13

VASP's OSZICAR for Ba2MgBr6, on the final 4×3×3 k-mesh:
       N       E                     dE             d eps       ncg     rms          rms(c)
DAV:   1    -0.315139567893E+03   -0.31514E+03   -0.37585E+00  2712   0.848E+00    0.134E+00
DAV:   2    -0.315138813292E+03    0.75460E-03   -0.26535E-01  3960   0.270E+00    0.990E-01
DAV:   3    -0.315127949326E+03    0.10864E-01   -0.18742E-01  3304   0.120E+00    0.487E-01
DAV:   4    -0.315121260044E+03    0.66893E-02   -0.40526E-02  3240   0.770E-01    0.173E-01
DAV:   5    -0.315121796634E+03   -0.53659E-03   -0.18528E-03  3384   0.178E-01    0.118E-01
DAV:   6    -0.315121474818E+03    0.32182E-03   -0.11405E-03  3336   0.921E-02    0.253E-02
DAV:   7    -0.315121500934E+03   -0.26116E-04   -0.27271E-04  3520   0.502E-02    0.170E-02
DAV:   8    -0.315121498898E+03    0.20354E-05   -0.17166E-05  2576   0.158E-02
   1 F= -.31512150E+03 E0= -.31512150E+03  d E =-.173092E-24

MgBr2, as DFT relaxed it:
P-3m1; a 3.825, b 3.825, c 6.273, α 90.0, β 90.0, γ 120.0
Mg 1a 0.000 0.000 0.000
Br 2d 0.333 0.667 0.239
Mg has 6 Br at 2.67 Å.

The relaxation of MgBr2 on the coarser k-mesh, printed by the script:
step  energy/eV  volume/Å³  force/(eV/Å)  pressure/GPa  cycles
   1  -35.29118     83.759        0.0008        -0.662       9
   2  -35.29744      82.09        0.0075        -0.438       7
   3  -35.29924     77.807        0.0164         0.276       9
   4  -35.30176     79.782        0.0007        -0.032       9
   5  -35.30188     79.479        0.0012         0.013       7

VASP's OSZICAR for MgBr2, on the final 7×7×4 k-mesh:
       N       E                     dE             d eps       ncg     rms          rms(c)
DAV:   1    -0.353129995439E+02   -0.35313E+02   -0.69893E-01  1824   0.260E+00    0.374E-01
DAV:   2    -0.353052838221E+02    0.77157E-02   -0.25569E-02  2496   0.482E-01    0.185E-01
DAV:   3    -0.353037919182E+02    0.14919E-02   -0.96862E-03  2192   0.238E-01    0.730E-02
DAV:   4    -0.353038008765E+02   -0.89583E-05   -0.43559E-04  2336   0.749E-02    0.227E-02
DAV:   5    -0.353037928579E+02    0.80186E-05   -0.75857E-05  2400   0.282E-02    0.502E-03
DAV:   6    -0.353037932843E+02   -0.42644E-06   -0.30646E-06  2224   0.547E-03
   1 F= -.35303793E+02 E0= -.35303793E+02  d E =-.729099E-13

The lowest states of the two searches for Ba4Mg3Br14, in the potential:
group  atoms  Å³/atom  meV/atom
P321      21    30.40       0.0
P321      21    30.40       0.0
P-62m     21    30.54       0.1
P-62m     21    30.54       0.1
P-1       42    32.17       2.3
P-1       21    32.13       2.5
P-1       21    31.24       6.9
P-1       21    31.24       6.9
C2        63    30.86       9.7
P1        63    30.84       9.8
P-1       42    31.12      11.6
P1        63    30.65      11.9

The lowest of them:
P321; a 9.061, b 9.061, c 8.979, α 90.0, β 90.0, γ 120.0
Ba 2c 0.000 0.000 0.237
Ba 2d 0.333 0.667 0.976
Mg 3f 0.000 0.478 0.500
Br 6g 0.022 0.402 0.230
Br 3e 0.000 0.731 0.000
Br 3f 0.000 0.760 0.500
Br 2d 0.333 0.667 0.538
Ba has 9 or 10 Br at 3.21–3.93 Å; Mg has 5 Br at 2.55–2.65 Å.

The lowest states of the two searches for BaMgBr4, in the potential:
group   atoms  Å³/atom  meV/atom
I41/a      12    32.79       0.0
I41/a      12    32.79       0.0
P21/c      24    30.91       1.0
P21/c      24    30.93       1.0
P-1        12    30.73       1.7
P21/m      24    29.52       3.4
P21/m      24    29.52       3.4
Pnna       24    33.30       4.5
Pnna       24    33.30       4.5
P4/nbm     12    32.52       5.3
P4/nbm     12    32.51       5.3
P2/c       24    33.49       7.2

The lowest of them:
I41/a (origin choice 1); a 7.105, b 7.105, c 15.587, α 90.0, β 90.0, γ 90.0
Ba 4a 0.500 0.500 0.500
Mg 4b 0.500 0.000 0.250
Br 16f 0.255 0.659 0.666
Ba has 8 Br at 3.26–3.32 Å; Mg has 4 Br at 2.50 Å.

The lowest states of the two searches for Ba3Mg2Br10, in the potential:
group  atoms  Å³/atom  meV/atom
P-1       30    31.10       0.0
P-1       30    31.11       0.0
P-1       30    30.80       1.5
P-1       30    30.80       1.5
P1        30    30.95       1.9
P1        30    30.95       1.9
P-1       15    31.10       2.1
C2/m      15    31.31       2.4
C2/m      15    31.31       2.4
P1        30    31.14       3.8
P1        30    31.14       3.8
P1        30    31.06       6.0

The lowest of them:
P-1; a 9.460, b 9.499, c 11.455, α 71.4, β 73.1, γ 83.3
Ba 2i 0.002 0.497 0.319
Ba 2i 0.818 0.131 0.137
Ba 2i 0.605 0.703 0.060
Mg 2i 0.271 0.964 0.310
Mg 2i 0.520 0.776 0.556
Br 2i 0.463 0.183 0.223
Br 2i 0.685 0.061 0.924
Br 2i 0.088 0.195 0.231
Br 2i 0.278 0.426 0.444
Br 2i 0.096 0.209 0.882
Br 2i 0.297 0.991 0.545
Br 2i 0.715 0.434 0.934
Br 2i 0.699 0.406 0.280
Br 2i 0.936 0.219 0.587
Br 2i 0.497 0.779 0.334
Ba has 8 or 9 Br at 3.23–3.66 Å; Mg has 6 Br at 2.53–2.87 Å.

The lowest states of the two searches for Ba2MgBr6, in the potential:
group  atoms  Å³/atom  meV/atom
P21/c     18    31.58       0.0
P21/c     18    31.58       0.0
P21/c     18    31.21      25.2
P21/c     18    31.20      25.2
P-1       27    31.66      25.4
P-1       18    32.20      25.5
P-1       18    31.58      25.8
P1        27    31.43      26.3
P1        27    31.42      26.3
P-1       18    31.79      27.5
Cmce      18    32.25      27.5
P21/m     18    31.97      29.8

The lowest of them:
P21/c; a 6.924, b 8.200, c 12.013, α 90.0, β 123.6, γ 90.0
Ba 4e 0.216 0.604 0.257
Mg 2d 0.500 0.000 0.500
Br 4e 0.339 0.520 0.746
Br 4e 0.712 0.794 0.048
Br 4e 0.133 0.834 0.454
Ba has 8 Br at 3.22–3.40 Å; Mg has 6 Br at 2.61–2.71 Å.

The lowest states of the two searches for Ba5Mg3Br16, in the potential:
group  atoms  Å³/atom  meV/atom
P-1       48    31.89       0.0
P1        24    32.09       2.8
P1        24    31.57       4.4
P-1       24    31.26       7.3
P1        48    31.82      14.2
P1        48    31.86      15.1
P1        48    31.84      17.4
P21       48    30.90      19.7
P1        48    30.68      20.4
C2/c      48    34.14      21.7
P1        48    30.92      22.0
P1        48    30.74      22.5

The lowest of them:
P-1; a 8.071, b 13.318, c 14.473, α 93.9, β 90.1, γ 99.4
Ba 2i 0.842 0.314 0.757
Ba 2i 0.129 0.684 0.742
Ba 2i 0.336 0.304 0.958
Ba 2i 0.642 0.694 0.506
Ba 2i 0.612 0.943 0.770
Mg 2i 0.884 0.124 0.992
Mg 2i 0.102 0.885 0.509
Mg 2i 0.495 0.505 0.756
Br 2i 0.029 0.684 0.960
Br 2i 0.046 0.149 0.833
Br 2i 0.446 0.308 0.712
Br 2i 0.896 0.836 0.659
Br 2i 0.185 0.468 0.832
Br 2i 0.691 0.107 0.628
Br 2i 0.784 0.535 0.666
Br 2i 0.242 0.909 0.848
Br 2i 0.658 0.468 0.906
Br 2i 0.815 0.919 0.950
Br 2i 0.976 0.315 0.542
Br 2i 0.520 0.698 0.822
Br 2i 0.342 0.539 0.601
Br 2i 0.171 0.076 0.572
Br 2i 0.610 0.154 0.902
Br 2i 0.370 0.829 0.605
Ba has 7 to 9 Br at 3.09–3.67 Å; Mg has 6 Br at 2.57–2.80 Å.

The lowest states of the two searches for BaMg2Br6, in the potential:
group    atoms  Å³/atom  meV/atom
P-1         18    29.46       0.0
P-1         18    29.45       0.0
C2/c        18    28.59       8.1
C2/c        18    28.59       8.1
P21/m       18    29.54       8.9
C2/c        18    30.12      11.5
C2/c        18    30.12      11.5
P-31m        9    31.43      16.2
P-31m        9    31.42      16.2
P-1         18    28.80      19.9
P-1         18    29.06      21.9
P63/mcm     18    31.66      22.7

The lowest of them:
P-1; a 6.545, b 7.506, c 11.959, α 90.2, β 101.8, γ 112.2
Ba 2i 0.290 0.180 0.885
Mg 2i 0.799 0.561 0.578
Mg 2i 0.422 0.701 0.734
Br 2i 0.266 0.984 0.133
Br 2i 0.540 0.758 0.532
Br 2i 0.152 0.881 0.667
Br 2i 0.930 0.630 0.376
Br 2i 0.737 0.405 0.082
Br 2i 0.327 0.501 0.227
Ba has 8 Br at 3.18–3.69 Å; Mg has 6 Br at 2.61–2.76 Å.
